# The study of a defect for S58: Si3SnHgSe9

Its self-consistent runs, the preliminary ones and those for corrections included. Energies and band edges depend on the cutoff and k-points, and different programs and functionals share no zero. A gap that is reported also takes in k-points off these meshes
| Program | Functional | Cutoff (eV) | Cell | Å³/atom | k-points | Energy (eV) | Band edges on its mesh (eV) | Pressure (GPa) | Largest force (eV/Å) |
| --- | --- | --- | --- | --- | --- | --- | --- | --- | --- |
| Our DFT code | r2scan+rvv10 | 500 | Hg2Sn2Si6Se18 | 27.254 | 10 | −142148.78457 | 5.9156 7.4682 | −0.067 | 0.0352 |
| Our DFT code | r2scan+rvv10 | 500 | Hg2Sn2Si6Se18 | 27.185 | 10 | −142148.78661 | 5.9335 7.5111 | −0.000 | 0.0024 |
| Our DFT code | r2scan+rvv10 | 500 | Hg2Sn2Si6Se18 | 27.185 | 32 | −142148.79029 | 5.9332 7.5110 | 0.000 | 0.0043 |
| Our DFT code | r2scan (the frozen core as stored) | 500 | Hg2Sn2Si6Se18 | 27.185 | 10 | −142185.69210 | 5.9460 7.5390 | 0.703 | 0.0723 |
| Our DFT code | r2scan (the frozen core as stored) | 500 | Hg2Sn2Si6Se18 | 27.185 | 32 | −142185.69562 | 5.9457 7.5390 | 0.703 | 0.0712 |
| Our DFT code | r2scan (the frozen core as stored) | 500 | Hg2Sn2Si6Se18 | 27.185 | 32 | −142185.69562 | 5.9457 7.5390 |  |  |
| Our DFT code | hse06 (the frozen core as stored) | 500 | Hg2Sn2Si6Se18 | 27.185 | 5 | −141988.75886 | 5.6565 7.7462 |  |  |
| Our DFT code | r2scan (the frozen core as stored) | 500 | Hg2Sn2Si6Se18 | 27.185 | 16 | −142185.69507 | 5.9457 7.5390 | 0.703 | 0.0713 |
| VASP | r2scan | 330 | Hg2Sn2Si6Se18 | 27.185 | 16 | −470.31974 |  | 0.652 | 0.0686 |
| VASP | r2scan+rvv10 | 330 | Hg2Sn2Si6Se18 | 27.185 | 16 | −465.55036 |  | 0.024 | 0.0583 |
| Our DFT code | r2scan | 500 | Hg2Sn2Si6Se18 | 27.185 | 10 | −142185.68903 | 5.9495 7.5449 | 0.746 | 0.0586 |
| Our DFT code | r2scan | 500 | Hg2Sn2Si6Se18 | 27.185 | 32 | −142185.69254 | 5.9491 7.5449 | 0.747 | 0.0564 |
| Our DFT code | r2scan | 500 | Hg2Sn2Si6Se18 | 27.185 | 10 | −142185.68903 | 5.9495 7.5449 |  |  |
| Our DFT code | r2scan | 500 | Hg2Sn2Si6Se18 | 27.185 | 14 | −142185.69087 | 5.9493 7.5449 |  |  |
| VASP | r2scan+rvv10 | 330 | Hg1 | 26.759 | 231 | −49.05033 |  | −1.577 | 0.0000 |
| VASP | r2scan+rvv10 | 330 | In1 | 26.256 | 183 | −22.21463 |  | −1.418 | 0.0000 |
| VASP | r2scan+rvv10 | 330 | Si2 | 20.168 | 22 | −17.40249 |  | −0.730 | 0.0000 |
| VASP | r2scan+rvv10 | 330 | Sn2 | 35.394 | 35 | −48.66989 |  | −1.021 | 0.0000 |
| Our DFT code | r2scan+rvv10 (spin) | 500 | Si4Se8 | 28.550 | 14 | −46374.91010 | 3.8923 6.7499 | −0.644 | 0.0565 |
| Our DFT code | r2scan+rvv10 | 500 | Si4Se8 | 26.751 | 9 | −46374.98345 | 4.6663 7.4174 | −0.075 | 0.0312 |
| Our DFT code | r2scan+rvv10 | 500 | Si4Se8 | 26.598 | 9 | −46374.98595 | 4.7342 7.4700 | −0.007 | 0.0026 |
| Our DFT code | r2scan+rvv10 | 500 | Si4Se8 | 26.598 | 44 | −46374.98987 | 4.7450 7.3357 | −0.010 | 0.0036 |
| Our DFT code | r2scan+rvv10 (spin) | 500 | Sn1Se2 | 27.707 | 24 | −16991.62572 | 6.6922 7.7157 | −0.796 | 0.0238 |
| Our DFT code | r2scan+rvv10 | 500 | Sn1Se2 | 26.507 | 12 | −16991.61578 | 7.3161 8.3634 | −0.002 | 0.0008 |
| Our DFT code | r2scan+rvv10 | 500 | Sn1Se2 | 26.507 | 69 | −16991.64764 | 7.3633 8.3223 | −0.110 | 0.0362 |
| Our DFT code | r2scan+rvv10 (spin) | 500 | Si1Hg2Se4 | 26.469 | 14 | −50197.71385 | 7.3646 8.4536 | −0.870 | 0.0221 |
| Our DFT code | r2scan+rvv10 | 500 | Si1Hg2Se4 | 25.858 | 8 | −50197.71814 | 7.6553 8.8390 | 0.018 | 0.0134 |
| Our DFT code | r2scan+rvv10 | 500 | Si1Hg2Se4 | 25.858 | 34 | −50197.72981 | 7.6797 8.8382 | 0.018 | 0.0192 |
| Our DFT code | r2scan+rvv10 (spin) | 500 | In2Hg1Se4 | 29.399 | 14 | −46955.80111 | 6.3674 7.3774 | −0.815 | 0.0284 |
| Our DFT code | r2scan+rvv10 | 500 | In2Hg1Se4 | 28.513 | 8 | −46955.81011 | 6.8258 7.8267 | −0.003 | 0.0203 |
| Our DFT code | r2scan+rvv10 | 500 | In2Hg1Se4 | 28.513 | 34 | −46955.82105 | 6.8245 7.8261 | −0.001 | 0.0155 |

Its other runs
| Program | Run | Functional | Cutoff or basis | Atoms | k-mesh | Charge | Energy (eV) | Levels round the gap (eV) |
| --- | --- | --- | --- | --- | --- | --- | --- | --- |
| VASP | supercell | pbesol | 300 eV | 84 | one point |  | −368.04528 | 2.016 2.108 3.742 3.750 |
| VASP | supercell | pbesol | 300 eV | 84 | one point | -1 | −364.29348 | 2.073 2.108 3.673 3.729 |
| VASP | supercell | pbesol | 300 eV | 84 | one point | -1 | −364.28822 | 2.057 2.131 3.651 3.657 |
| VASP | supercell | pbesol | 300 eV | 84 | one point | +1 | −368.34237 | 1.951 1.967 1.982 3.763 |
| VASP | supercell | pbesol | 300 eV | 84 | one point | +1 | −368.34512 | 1.948 1.967 1.985 3.760 |
| VASP | supercell | pbesol | 300 eV | 84 | one point | +1 | −368.34217 | 1.954 1.968 1.999 3.762 |
| VASP | supercell | pbesol | 300 eV | 84 | one point |  | −366.36011 | 1.958 1.996 3.738 3.765; 1.983 2.032 2.044 3.740 |
| VASP | supercell | pbesol | 300 eV | 84 | one point |  | −366.35703 | 1.965 1.994 3.737 3.767; 1.984 2.030 2.043 3.739 |
| VASP | supercell | r2scan+rvv10 | 330 eV | 84 | one point |  | −1396.53045 | 2.011 2.132 4.073 4.075 |
| VASP | supercell | r2scan+rvv10 | 330 eV | 84 | one point | -1 | −1392.05977 | 2.081 2.110 4.007 4.059 |
| VASP | supercell distorted for a carrier | pbesol | 300 eV | 84 | one point | -1 | −363.97298 | 2.131 2.614 3.619 3.675 |
| VASP | supercell distorted for a carrier | pbesol | 300 eV | 84 | one point | -1 | −363.98319 | 2.137 2.603 3.615 3.672 |
| VASP | supercell distorted for a carrier | pbesol | 300 eV | 84 | one point | -1 | −364.18793 | 2.156 2.258 3.629 3.687 |
| VASP | supercell distorted for a carrier | pbesol | 300 eV | 84 | one point | -1 | −363.56432 | 2.192 2.918 3.642 3.695 |
| VASP | supercell distorted for a carrier | r2scan+rvv10 | 330 eV | 84 | one point | -1 | −1391.73151 | 2.149 2.619 3.937 3.990 |
| VASP | supercell distorted for a carrier | r2scan+rvv10 | 330 eV | 84 | one point | -1 | −1391.35382 | 2.244 2.867 3.961 4.011 |
| VASP | supercell | pbesol | 300 eV | 84 | one point | -1 | −364.29390 | 2.070 2.108 3.676 3.731 |
| VASP | supercell | pbesol | 300 eV | 84 | one point | -1 | −364.29313 | 2.076 2.112 3.671 3.727 |
